# Self-consistent phonons for F1-1: CrGaS3O12

Its self-consistent runs, the preliminary ones and those for corrections included. Energies and band edges depend on the cutoff and k-points, and different programs and functionals share no zero. A gap that is reported also takes in k-points off these meshes
| Program | Functional | Cutoff (eV) | Cell | Å³/atom | k-points | Energy (eV) | Band edges on its mesh (eV) | Pressure (GPa) | Largest force (eV/Å) |
| --- | --- | --- | --- | --- | --- | --- | --- | --- | --- |
| Our DFT code | r2scan+rvv10 (spin) | 500 | Ga2Cr2S6O24 | 12.081 | 6 | −33407.06605 | 4.0889 7.4656 | 0.458 | 0.1988 |
| Our DFT code | r2scan+rvv10 (spin) | 500 | Ga2Cr2S6O24 | 12.091 | 6 | −33407.07170 | 4.0833 7.4558 | −0.010 | 0.0094 |
| Our DFT code | r2scan+rvv10 (spin) | 500 | Ga2Cr2S6O24 | 12.091 | 19 | −33407.07181 | 4.0821 7.4392 | −0.010 | 0.0095 |
| Our DFT code | r2scan+rvv10 (spin) | 500 | Ga2Cr2S6O24 | 12.091 | 16 | −33407.07179 | 4.0829 7.4395 | −0.010 | 0.0095 |
| Our DFT code | r2scan+rvv10 (spin) | 500 | Ga4Cr4S12O48 | 12.469 | 8 | −66804.00913 | 3.9272 6.4310 | −1.323 | 9.2124 |
| Our DFT code | r2scan+rvv10 (spin) | 500 | Ga4Cr4S12O48 | 12.469 | 8 | −66805.23849 | 3.8989 6.4770 | −2.329 | 8.1881 |
| Our DFT code | r2scan+rvv10 (spin) | 500 | Ga4Cr4S12O48 | 12.469 | 8 | −66806.24759 | 4.1974 6.2179 | −0.524 | 7.9133 |
| Our DFT code | r2scan+rvv10 (spin) | 500 | Ga4Cr4S12O48 | 12.469 | 8 | −66804.47805 | 4.3314 6.4376 | −0.710 | 6.6656 |
| Our DFT code | r2scan+rvv10 (spin) | 500 | Ga4Cr4S12O48 | 12.469 | 8 | −66803.92174 | 3.8668 6.2643 | 0.772 | 11.1664 |
| Our DFT code | r2scan+rvv10 (spin) | 500 | Ga4Cr4S12O48 | 12.469 | 8 | −66806.26018 | 3.8969 6.2851 | 0.591 | 7.0080 |
| Our DFT code | r2scan+rvv10 (spin) | 500 | Ga4Cr4S12O48 | 12.469 | 8 | −66806.65665 | 3.9762 6.3481 | 0.008 | 5.8829 |
| Our DFT code | r2scan+rvv10 (spin) | 500 | Ga4Cr4S12O48 | 12.469 | 8 | −66805.48351 | 4.6303 6.3214 | −1.532 | 7.6542 |
| Our DFT code | r2scan+rvv10 (spin) | 500 | Ga4Cr4S12O48 | 12.469 | 8 | −66804.60434 | 4.1324 6.4897 | −1.032 | 7.3176 |
| Our DFT code | r2scan+rvv10 (spin) | 500 | Ga4Cr4S12O48 | 12.469 | 8 | −66804.15509 | 4.1093 6.1921 | −0.965 | 10.3362 |
| Our DFT code | r2scan+rvv10 (spin) | 500 | Ga4Cr4S12O48 | 12.469 | 8 | −66804.53595 | 3.9782 6.0245 | −1.295 | 10.2121 |
| Our DFT code | r2scan+rvv10 (spin) | 500 | Ga4Cr4S12O48 | 12.469 | 8 | −66804.46373 | 3.8259 5.9650 | −0.648 | 9.3239 |
| Our DFT code | r2scan+rvv10 (spin) | 500 | Ga4Cr4S12O48 | 12.469 | 8 | −66805.10581 | 4.2163 5.7587 | −1.080 | 8.4486 |
| Our DFT code | r2scan+rvv10 (spin) | 500 | Ga4Cr4S12O48 | 12.469 | 8 | −66803.65598 | 4.1938 6.5227 | 1.875 | 7.7629 |
